# Self-consistent phonons for S2: Zn4Cu5Si2

Its self-consistent runs, the preliminary ones and those for corrections included. Energies and band edges depend on the cutoff and k-points, and different programs and functionals share no zero
| Program | Functional | Cutoff (eV) | Cell | Å³/atom | k-points | Energy (eV) | Pressure (GPa) | Largest force (eV/Å) |
| --- | --- | --- | --- | --- | --- | --- | --- | --- |
| Our DFT code | r2scan+rvv10 | 500 | Cu10Zn8Si4 | 12.701 | 12 | −95454.01322 | −0.363 | 0.0337 |
| Our DFT code | r2scan+rvv10 | 500 | Cu10Zn8Si4 | 12.681 | 36 | −95454.09927 | 0.004 | 0.0019 |
| Our DFT code | r2scan+rvv10 | 500 | Cu10Zn8Si4 | 12.681 | 72 | −95454.09330 | 0.011 | 0.0110 |
| Our DFT code | r2scan+rvv10 | 500 | Cu10Zn8Si4 | 12.681 | 48 | −95454.09000 | 0.026 | 0.0164 |
| Our DFT code | r2scan+rvv10 | 500 | Cu20Zn16Si8 | 12.790 | 24 | −190907.03594 | −0.016 | 1.1954 |
| Our DFT code | r2scan+rvv10 | 500 | Cu20Zn16Si8 | 12.790 | 24 | −190907.36806 | −0.401 | 1.3583 |
| Our DFT code | r2scan+rvv10 | 500 | Cu20Zn16Si8 | 12.790 | 24 | −190907.28108 | −0.122 | 0.9524 |
| Our DFT code | r2scan+rvv10 | 500 | Cu20Zn16Si8 | 12.790 | 24 | −190907.50440 | −0.339 | 0.7240 |
| Our DFT code | r2scan+rvv10 | 500 | Cu20Zn16Si8 | 12.790 | 24 | −190907.36247 | −0.164 | 1.0477 |
| Our DFT code | r2scan+rvv10 | 500 | Cu20Zn16Si8 | 12.790 | 24 | −190907.19785 | −0.338 | 1.9293 |
| Our DFT code | r2scan+rvv10 | 500 | Cu20Zn16Si8 | 12.790 | 24 | −190907.16098 | −0.275 | 1.3755 |
| Our DFT code | r2scan+rvv10 | 500 | Cu20Zn16Si8 | 12.790 | 24 | −190907.24745 | −0.261 | 1.2921 |
| Our DFT code | r2scan+rvv10 | 500 | Cu20Zn16Si8 | 12.790 | 24 | −190907.41503 | −0.412 | 0.8114 |
| Our DFT code | r2scan+rvv10 | 500 | Cu20Zn16Si8 | 12.790 | 24 | −190907.31079 | −0.282 | 1.3564 |
| Our DFT code | r2scan+rvv10 | 500 | Cu20Zn16Si8 | 12.790 | 24 | −190907.51784 | −0.609 | 1.0972 |
| Our DFT code | r2scan+rvv10 | 500 | Cu20Zn16Si8 | 12.790 | 24 | −190907.44132 | −0.599 | 0.9189 |
| Our DFT code | r2scan+rvv10 | 500 | Cu20Zn16Si8 | 12.790 | 24 | −190907.10827 | −0.038 | 1.1567 |
| Our DFT code | r2scan+rvv10 | 500 | Cu20Zn16Si8 | 12.790 | 24 | −190907.29912 | −0.239 | 1.1290 |
